# Thermal expansion and heat capacity: Al5Bi2Cl21, polymorph S477

The nominal charges in Al5Bi2Cl21 are Al +3, Bi +3 and Cl -1.

Thermal expansion and heat capacity of polymorph S477, from harmonic phonons in the learned potential
| At 300 K | Value | Error bar | The bar covers |
| --- | --- | --- | --- |
| Volume expansion, first order (10⁻⁶/K) | 160.0 | ±28.9 | the two theories |
| Grüneisen parameter, αBV/Cv | 0.87 | ±0.16 | the two theories |
| Cp (J/(K mol of atoms)) | 23.34 | ±0.36 | the expansion's bar |
| Vibrational entropy (J/(K mol of atoms)) | 36.23 | not calculated | nothing |
| Static bulk modulus (GPa) | 7.1 | not calculated | nothing |
| Cp (J/(g K)) | 0.504 | ±0.008 | the expansion's bar |
| Debye temperature of the hot limit, from the mean square frequency (K) | 478 | not calculated | nothing |

Linear expansion of S477 at 300 K, to first order (10⁻⁶/K)
| Run | Along a | Along b | Along c | Least principal value | Middle | Greatest |
| --- | --- | --- | --- | --- | --- | --- |
| Main | 102.3 | 28.7 | 30.3 | 23.2 | 29.7 | 107.1 |

Against temperature
| T (K) | Volume expansion, first order (10⁻⁶/K) | Volume expansion, quasi-harmonic over volume (10⁻⁶/K) | Cp, first order (J/(g K)) | Bulk modulus, quasi-harmonic over volume (GPa) |
| --- | --- | --- | --- | --- |
| 100 | 143.6 | 134.0 | 0.331 | 6.3 |
| 200 | 156.5 | none | 0.450 | none |
| 300 | 160.0 | none | 0.504 | none |

Sources of the error bar on the first-order volume expansion of S477, added in quadrature
| Source | Arithmetic | Change (10⁻⁶/K) |
| --- | --- | --- |
| the two theories | (133.95 − 143.58) × 300/100 | −28.89 |

Limits and warnings
No bar covers anharmonicity beyond the quasi-harmonic level or the functional's error.
A repeat of S477 in a supercell of 112 atoms had 1.08% of its interpolated modes imaginary beyond 0.3i THz, so it gives no value, and the results are sensitive to those settings.
With the force constants interpolated between the supercell's own wave vectors, S477 has imaginary modes down to 0.19i THz, which are left out of any sum that meets them. At q = (−2/9, −1/9, −1/9) in the conventional cell's reciprocal axes, interpolation gives 0.19i THz, and a supercell that holds that wave vector gives 0.36 THz. So that mode is an artefact of the interpolation.
In S477 54% of the rms force at 600 K isn't harmonic, so its values at that temperature and above are rough.
For Cl in S477 43% of the rms force isn't harmonic at 300 K, so that element's motion is rough from there.
No separate long-range electric term is added to the phonons, so the splitting of longitudinal from transverse optical modes is missing at Γ and rough near it.
Values above room temperature assume that the phase survives.

Wall time and hardware
The relaxation and the phonons at rest, under strain and at each volume, with their tests, in the learned potential, for S477 (28 atoms in the cell): 8 s on one H100 and 20 CPU cores, both shared with up to five other calculations.
